# Optical properties: RbMgAuBr4, polymorph S2

The nominal charges in RbMgAuBr4 are Rb +1, Mg +2, Au +1 and Br -1.

Optical properties of RbMgAuBr4 in polymorph S2
Structure: S2 (P-1), 56 atoms
Method: independent electrons in r²SCAN+rVV10, shifted by 0.73 eV to HSE06's gap
Left out: excitons, local fields (not in the ±; a field response has them), transitions that need a phonon, spin–orbit coupling in the spectrum, bands over 24 eV up
Not converged: absorption just above the edge, and so its onset and a film's efficiency


VASP, diagonal of the static dielectric tensor before the shift (principal values and birefringence use the whole tensor)
     E(ev)        X           Y           Z
    0.000000    3.636273    3.912138    3.629868

VASP, HSE06's levels at the band edges (eV)
 k-point     5 :       0.2500    0.0000    0.5000
  band No.  band energies     occupation
    231       0.1819      2.00000
    232       0.3455      2.00000
    233       4.4026      0.00000
    234       4.6522      0.00000
 k-point     1 :       0.0000    0.0000    0.0000
  band No.  band energies     occupation
    231       0.2548      2.00000
    232       0.2603      2.00000
    233       4.0121      0.00000
    234       4.6377      0.00000

Direct transitions in r²SCAN+rVV10, with oscillator strengths f along x, y, z
lowest: 3.013 eV at Γ, (Au d 55% and Br p 35%) → (Br p 28%, Au d 27%, Br s 18% and Au s 14%), f = 0.0000, 0.0000, 0.0000
lowest with f ≥ 0.05: 3.019 eV at Γ, (Au d 51% and Br p 40%) → (Br p 28%, Au d 27%, Br s 18% and Au s 14%), f = 0.0729, 0.0014, 0.0073

First and highest prominent peaks of the mean ε₂ below 14 eV
7.48 eV: 4.55, Br p → Br p 16% and Au d → Br p 10%

Colour of daylight after 10 µm (CIELAB)
after the shift: L* 100, a* 0, b* 0
with no shift: L* 100, a* 0, b* 1

Values (± is the change between k-meshes, and at least the last digit)
Gap in r²SCAN+rVV10 (eV): 2.94
Gap in HSE06 (eV): 3.67 ± 0.01
Least direct gap after the shift (eV): 3.74 ± 0.01
Gap in HSE06 with r²SCAN's spin–orbit change (eV): 3.57 ± 0.01
Mean electronic permittivity after the shift: 3.50 ± 0.02
Most that the missing bands could add to it, by the sum rule: 0.14
Mean permittivity with no shift: 3.73
Mean index at 589 nm: 1.917 ± 0.005
Birefringence at 589 nm without local fields: 0.084 ± 0.009
Abbe number: 27 ± 1
Energy at which absorption first reaches 1 per µm (eV): 3.93 ± 0.07
Absorption 0.5 eV above the least direct gap (1/µm): 2.5 ± 0.3
Exciton's radius in the hydrogen model (Å): 3.7 (under the model's least radius, 8; binding: no value)
Ideal solar efficiency of a 500 nm film (%): 0.1 ± 0.1
Solar limit of a perfect absorber with the same gap (%): 0.7 ± 0.1



Wall time and hardware
Rough PBE steps, only to start the orbitals (for the spectrum), in VASP at 600 eV, 56 atoms of S2 (P-1), 4 k-points, 285 bands: 255 s on 60 CPU cores (Intel(R) Xeon(R) Processor)
r²SCAN+rVV10, self-consistent (for the spectrum), in VASP at 600 eV, 56 atoms of S2 (P-1), 4 k-points, 285 bands: 509 s on 60 CPU cores (Intel(R) Xeon(R) Processor)
r²SCAN+rVV10, dielectric function at the held density (for the spectrum), in VASP at 600 eV, 56 atoms of S2 (P-1), 2 k-points, 720 bands: 244 s on 60 CPU cores (Intel(R) Xeon(R) Processor)
r²SCAN+rVV10, dielectric function at the held density (for the spectrum), in VASP at 600 eV, 56 atoms of S2 (P-1), 12 k-points, 720 bands: 1514 s on 60 CPU cores (Intel(R) Xeon(R) Processor)
r²SCAN+rVV10, dipoles at single k-points at the held density (for the spectrum), in VASP at 600 eV, 56 atoms of S2 (P-1), 2 k-points, 300 bands: 268 s on 60 CPU cores (Intel(R) Xeon(R) Processor)
Rough PBE steps, only to start the orbitals (for HSE06's gap), in VASP at 500 eV, 56 atoms of S2 (P-1), 4 k-points, 285 bands: 273 s on 30 CPU cores (Intel(R) Xeon(R) Processor)
r²SCAN, self-consistent (for HSE06's gap), in VASP at 500 eV, 56 atoms of S2 (P-1), 4 k-points, 285 bands: 461 s on 30 CPU cores (Intel(R) Xeon(R) Processor)
r²SCAN, continued with the band edges' points (for HSE06's gap), in VASP at 500 eV, 56 atoms of S2 (P-1), 5 k-points, 285 bands: 507 s on 30 CPU cores (Intel(R) Xeon(R) Processor)
HSE06, self-consistent from converged r²SCAN orbitals (for HSE06's gap), in VASP at 500 eV, 56 atoms of S2 (P-1), 5 k-points, 270 bands: 3207 s on 30 CPU cores (Intel(R) Xeon(R) Processor)
Rough PBE steps, only to start the orbitals (for the error bar of HSE06's gap), in VASP at 500 eV, 56 atoms of S2 (P-1), 2 k-points, 285 bands: 161 s on 30 CPU cores (Intel(R) Xeon(R) Processor)
r²SCAN, self-consistent (for the error bar of HSE06's gap), in VASP at 500 eV, 56 atoms of S2 (P-1), 2 k-points, 285 bands: 330 s on 30 CPU cores (Intel(R) Xeon(R) Processor)
r²SCAN, continued with the band edges' points (for the error bar of HSE06's gap), in VASP at 500 eV, 56 atoms of S2 (P-1), 3 k-points, 285 bands: 399 s on 30 CPU cores (Intel(R) Xeon(R) Processor)
HSE06, self-consistent from converged r²SCAN orbitals (for the error bar of HSE06's gap), in VASP at 500 eV, 56 atoms of S2 (P-1), 3 k-points, 260 bands: 1070 s on 30 CPU cores (Intel(R) Xeon(R) Processor)
Rough PBE steps, only to start the orbitals (for the spin–orbit change), in VASP at 500 eV, 56 atoms of S2 (P-1), 2 k-points, 285 bands: 95 s on 60 CPU cores (Intel(R) Xeon(R) Processor)
r²SCAN, self-consistent (for the spin–orbit change), in VASP at 500 eV, 56 atoms of S2 (P-1), 2 k-points, 285 bands: 132 s on 60 CPU cores (Intel(R) Xeon(R) Processor)
r²SCAN, continued with the band edges' points (for the spin–orbit change), in VASP at 500 eV, 56 atoms of S2 (P-1), 3 k-points, 285 bands: 179 s on 60 CPU cores (Intel(R) Xeon(R) Processor)
Rough PBE steps, only to start the orbitals of spinors (for the spin–orbit change), in VASP at 500 eV, 56 atoms of S2 (P-1), 2 k-points, 570 bands: 376 s on 60 CPU cores (Intel(R) Xeon(R) Processor)
r²SCAN with spin–orbit coupling, self-consistent (for the spin–orbit change), in VASP at 500 eV, 56 atoms of S2 (P-1), 2 k-points, 570 bands: 691 s on 60 CPU cores (Intel(R) Xeon(R) Processor)
r²SCAN with spin–orbit coupling, continued with the band edges' points (for the spin–orbit change), in VASP at 500 eV, 56 atoms of S2 (P-1), 3 k-points, 570 bands: 887 s on 60 CPU cores (Intel(R) Xeon(R) Processor)

Further known sources of error: the limited number of empty bands.
